# Powder patterns and thermal motion: Sr3V5F26, polymorph S1

DFT here is VASP in r²SCAN+rVV10.

The nominal charges in Sr3V5F26 are Sr +2, V +4 and F -1.

Conventional cell of polymorph S1 at 300 K, from DFT's static cell and the learned potential's expansion by zero-point and thermal motion together
| Space group | a (Å) | b | c | α (°) | β | γ |
| --- | --- | --- | --- | --- | --- | --- |
| Cm | 10.079 | 19.749 | 5.193 | 90.0 | 90.8 | 90.0 |

Its highest X-ray peaks from 2θ = 3.1° to 70°, simulated for a wavelength of 1.5406 Å and lines 0.12° wide, each given by the reflection that adds the most at its top, and how far the learned potential's own cell would shift that
| h k l | d (Å) | 2θ (°) | Peak's height (highest = 100) | Shift in 2θ (°) |
| --- | --- | --- | --- | --- |
| 0 2 0 | 9.874 | 8.95 | 30 | −0.07 |
| 1 1 0 | 8.977 | 9.85 | 100 | 0.04 |
| 1 3 −1 | 3.793 | 23.43 | 76 | −0.10 |
| 2 4 0 | 3.527 | 25.23 | 24 | −0.02 |
| 2 2 1 | 3.376 | 26.38 | 33 | 0.01 |
| 3 3 0 | 2.992 | 29.84 | 22 | 0.11 |

Mean square displacements in S1 at 300 K, in the learned potential (Å²)
| F | V | Sr |
| --- | --- | --- |
| 0.0220 | 0.0117 | 0.0134 |

Limits and warnings
Texture, absorption, anomalous scattering and diffuse scattering are left out.
The neutron pattern is the nuclei's alone, with no magnetic lines.
In S1 43% of the rms force at 600 K isn't harmonic, so its values at that temperature and above are rough.
No separate long-range electric term is added to the phonons, so the splitting of longitudinal from transverse optical modes is missing at Γ and rough near it.
